# The filling of voids for F1-1: BaSrHgPbO4

Its self-consistent runs, the preliminary ones and those for corrections included. Energies and band edges depend on the cutoff and k-points, and different programs and functionals share no zero
| Program | Functional | Cutoff (eV) | Cell | Å³/atom | k-points | Energy (eV) | Pressure (GPa) | Largest force (eV/Å) |
| --- | --- | --- | --- | --- | --- | --- | --- | --- |
| VASP | r2scan+rvv10 (spin) | 500 | Ba1Sr1Pb1Hg1O4 | 19.245 | 13 | −190.05396 |  | 0.0118 |
| VASP | r2scan+rvv10 | 600 | Ba1Sr1Pb1Hg1O4 | 19.248 | 9 | −190.06427 | −0.001 | 0.0017 |
| VASP | r2scan+rvv10 (spin) | 500 | Ba1Sr1Pb1Hg1O4H2 | 17.841 | 19 | −197.61258 |  | 9.0658 |
| VASP | r2scan+rvv10 | 600 | Ba1Sr1Pb1Hg1O4H2 | 17.615 | 13 | −198.15300 | 0.019 | 0.0178 |
| VASP | r2scan+rvv10 (spin) | 500 | Ba1Sr1Pb1Hg1O4H2 | 17.435 | 13 | −197.32065 |  | 0.6794 |
| VASP | r2scan+rvv10 | 600 | Ba1Sr1Pb1Hg1O4H2 | 17.261 | 9 | −197.51975 | 0.021 | 0.0156 |
| VASP | r2scan+rvv10 | 600 | Ba1Sr1Pb1Hg1O4H2 | 17.270 | 9 | −197.51985 | −0.003 | 0.0051 |
| VASP | r2scan+rvv10 (spin) | 500 | Ba1Sr1Pb1Hg1O4H2 | 17.615 | 19 | −198.13158 |  | 0.0526 |
| VASP | r2scan+rvv10 | 600 | Ba1Sr1Pb1Hg1O4H2 | 17.631 | 19 | −198.15502 | −0.003 | 0.0055 |
| VASP | r2scan+rvv10 | 600 | Ba1Sr1Pb1Hg1O4H2 | 17.631 | 71 | −198.15381 | −0.026 | 0.0055 |
| VASP | r2scan+rvv10 (spin) | 500 | Sr1O1 | 17.213 | 10 | −31.40362 |  | 0.0000 |
| VASP | r2scan+rvv10 | 600 | Sr1O1 | 16.991 | 10 | −31.40399 | 0.029 | 0.0000 |
| VASP | r2scan+rvv10 | 600 | Sr1O1 | 16.991 | 29 | −31.40436 | 0.030 | 0.0000 |
| VASP | r2scan+rvv10 (spin) | 500 | Ba8H16O16 | 12.499 | 6 | −444.76373 |  | 0.1726 |
| VASP | r2scan+rvv10 | 600 | Ba8H16O16 | 12.149 | 5 | −444.94938 | 0.033 | 0.0360 |
| VASP | r2scan+rvv10 | 600 | Ba8H16O16 | 12.149 | 20 | −444.95123 | −0.056 | 0.0372 |
| VASP | r2scan+rvv10 (spin) | 500 | Ba2Pb6O8 | 21.251 | 6 | −461.51691 |  | 0.1113 |
| VASP | r2scan+rvv10 | 600 | Ba2Pb6O8 | 20.364 | 4 | −461.57258 | 0.030 | 0.0054 |
| VASP | r2scan+rvv10 | 600 | Ba2Pb6O8 | 20.364 | 12 | −461.59064 | 0.006 | 0.0094 |
| VASP | r2scan+rvv10 (spin) | 500 | Sr4H8O8 | 11.657 | 10 | −191.72966 |  | 0.1626 |
| VASP | r2scan+rvv10 | 600 | Sr4H8O8 | 11.384 | 6 | −191.81208 | 0.023 | 0.0250 |
| VASP | r2scan+rvv10 | 600 | Sr4H8O8 | 11.384 | 28 | −191.81342 | −0.084 | 0.0250 |
| VASP | r2scan+rvv10 (spin) | 500 | Ba4Pb4O8 | 22.471 | 8 | −411.82931 |  | 0.0451 |
| VASP | r2scan+rvv10 | 600 | Ba4Pb4O8 | 21.423 | 6 | −411.91767 | 0.035 | 0.0045 |
| VASP | r2scan+rvv10 | 600 | Ba4Pb4O8 | 21.423 | 22 | −411.92426 | −0.048 | 0.0030 |
| VASP | r2scan+rvv10 | 600 | Ba1Sr1Pb1Hg1O4H2 | 17.631 | 31 | −198.15371 | −0.013 | 0.0062 |
